# A shear to the peak of the stress for S4: Yb2Os3S8O24

Its self-consistent runs, the preliminary ones and those for corrections included. Energies and band edges depend on the program, functional, cutoff and k-points. A gap that is reported also takes in k-points off these meshes. This build of our DFT code has its own zero of energy, so its totals and levels can't be compared with an earlier build's, and its gaps can differ too
| Program | Functional | Cutoff (eV) | Cell | Å³/atom | k-points | Energy (eV) | Band edges on its mesh (eV) | Pressure (GPa) | Largest force (eV/Å) |
| --- | --- | --- | --- | --- | --- | --- | --- | --- | --- |
| Our DFT code | r2scan+rvv10 (spin) | 500 | Yb2Os3S8O24 | 13.864 | 14 | −246.28946 | −5.9329 −5.9230 | 0.167 | 0.5103 |
| Our DFT code | r2scan+rvv10 (spin) | 500 | Yb2Os3S8O24 | 13.815 | 50 | −246.31508 | −5.9370 −5.9319 | −0.004 | 0.0105 |
| Our DFT code | r2scan+rvv10 (spin) | 500 | Yb2Os3S8O24 | 13.815 | 91 | −246.31472 | −5.9297 −5.9269 | −0.003 | 0.0112 |
| Our DFT code | r2scan+rvv10 (spin) | 500 | Yb2Os3S8O24 | 13.815 | 76 | −246.30825 | −5.9180 −5.9136 | 0.132 | 0.0016 |
| Our DFT code | r2scan+rvv10 (spin) | 500 | Yb2Os3S8O24 | 13.953 | 76 | −246.29559 | −5.9282 −5.9242 | −0.410 | 0.0028 |
| Our DFT code | r2scan+rvv10 (spin) | 500 | Yb2Os3S8O24 | 13.953 | 76 | −246.29886 | −5.9330 −5.9293 | −0.262 | 0.0013 |
| Our DFT code | r2scan+rvv10 (spin) | 500 | Yb2Os3S8O24 | 13.953 | 76 | −246.30322 | −5.9424 −5.9392 | −0.177 | 0.0010 |
| Our DFT code | r2scan+rvv10 (spin) | 500 | Yb2Os3S8O24 | 13.815 | 76 | −246.30225 | −5.9201 −5.9155 | 0.141 | 0.0013 |
| Our DFT code | r2scan+rvv10 (spin) | 500 | Yb2Os3S8O24 | 13.815 | 76 | −246.30261 | −5.9246 −5.9207 | 0.063 | 0.0015 |
| Our DFT code | r2scan+rvv10 (spin) | 500 | Yb2Os3S8O24 | 13.858 | 76 | −246.30921 | −5.9214 −5.9172 | −0.001 | 0.0019 |
| Our DFT code | r2scan+rvv10 (spin) | 500 | Yb2Os3S8O24 | 13.988 | 76 | −246.22763 | −5.8730 −5.8662 | 0.019 | 0.0012 |
| Our DFT code | r2scan+rvv10 (spin) | 500 | Yb2Os3S8O24 | 14.001 | 76 | −246.22800 | −5.8736 −5.8668 | 0.006 | 0.0008 |
| Our DFT code | r2scan+rvv10 (spin) | 500 | Yb2Os3S8O24 | 14.194 | 76 | −246.02096 |  | −0.095 | 0.0022 |
| Our DFT code | r2scan+rvv10 (spin) | 500 | Yb2Os3S8O24 | 14.166 | 76 | −246.02639 |  | −0.025 | 0.0012 |
| Our DFT code | r2scan+rvv10 (spin) | 500 | Yb2Os3S8O24 | 14.158 | 76 | −246.02669 |  | 0.001 | 0.0019 |
| Our DFT code | r2scan+rvv10 (spin) | 500 | Yb2Os3S8O24 | 14.314 | 76 | −245.72809 |  | 0.004 | 0.0006 |
| Our DFT code | r2scan+rvv10 (spin) | 500 | Yb2Os3S8O24 | 14.338 | 76 | −245.72719 |  | 0.027 | 0.0011 |
| Our DFT code | r2scan+rvv10 (spin) | 500 | Yb2Os3S8O24 | 14.349 | 76 | −245.72743 |  | 0.007 | 0.0012 |
| Our DFT code | r2scan+rvv10 (spin) | 500 | Yb2Os3S8O24 | 14.541 | 76 | −245.29721 |  | −0.087 | 0.0020 |
| Our DFT code | r2scan+rvv10 (spin) | 500 | Yb2Os3S8O24 | 14.494 | 76 | −245.30919 |  | 0.027 | 0.0013 |
| Our DFT code | r2scan+rvv10 (spin) | 500 | Yb2Os3S8O24 | 14.508 | 76 | −245.30997 |  | 0.005 | 0.0012 |
| Our DFT code | r2scan+rvv10 (spin) | 500 | Yb2Os3S8O24 | 14.667 | 76 | −244.94861 |  | 1.035 | 0.0016 |
| Our DFT code | r2scan+rvv10 (spin) | 500 | Yb2Os3S8O24 | 15.070 | 76 | −245.21860 |  | 0.109 | 0.0016 |
| Our DFT code | r2scan+rvv10 (spin) | 500 | Yb2Os3S8O24 | 15.045 | 76 | −245.24224 |  | 0.037 | 0.0010 |
| Our DFT code | r2scan+rvv10 (spin) | 500 | Yb2Os3S8O24 | 15.066 | 76 | −245.21977 |  | 0.007 | 0.0014 |
| Our DFT code | r2scan+rvv10 (spin) | 500 | Yb2Os3S8O24 | 15.067 | 76 | −245.22009 |  | 0.004 | 0.0012 |
| Our DFT code | r2scan+rvv10 (spin) | 500 | Yb2Os3S8O24 | 14.428 | 76 | −245.53341 |  | 0.010 | 0.0010 |
| Our DFT code | r2scan+rvv10 (spin) | 500 | Yb2Os3S8O24 | 14.587 | 76 | −245.06016 |  | 0.023 | 0.0008 |
| Our DFT code | r2scan+rvv10 (spin) | 500 | Yb2Os3S8O24 | 14.593 | 76 | −245.06149 |  | 0.005 | 0.0019 |
| Our DFT code | r2scan+rvv10 (spin) | 500 | Yb2Os3S8O24 | 14.550 | 76 | −245.18854 |  | −0.005 | 0.0018 |
| Our DFT code | r2scan+rvv10 (spin) | 500 | Yb2Os3S8O24 | 14.635 | 76 | −244.93136 |  | 0.073 | 0.0048 |
| Our DFT code | r2scan+rvv10 (spin) | 500 | Yb2Os3S8O24 | 14.653 | 76 | −244.94029 |  | 0.139 | 0.0098 |
| Our DFT code | r2scan+rvv10 (spin) | 500 | Yb2Os3S8O24 | 14.754 | 76 | −245.11345 |  | 0.541 | 0.0100 |
| Our DFT code | r2scan+rvv10 (spin) | 500 | Yb2Os3S8O24 | 15.095 | 76 | −245.17306 |  | −0.393 | 0.0100 |
| Our DFT code | r2scan+rvv10 (spin) | 500 | Yb2Os3S8O24 | 15.168 | 76 | −245.27591 |  | −0.378 | 0.0059 |
| Our DFT code | r2scan+rvv10 (spin) | 500 | Yb2Os3S8O24 | 14.944 | 76 | −245.28820 |  | 0.057 | 0.0095 |
| Our DFT code | r2scan+rvv10 (spin) | 500 | Yb2Os3S8O24 | 14.970 | 76 | −245.28933 |  | −0.003 | 0.0044 |
